# A search for the first reaction for S2: RbXeF3

Its self-consistent runs, the preliminary ones and those for corrections included. Energies and band edges depend on the cutoff and k-points, and different programs and functionals share no zero
| Program | Functional | Cutoff (eV) | Cell | Å³/atom | k-points | Energy (eV) | Pressure (GPa) | Largest force (eV/Å) |
| --- | --- | --- | --- | --- | --- | --- | --- | --- |
| VASP | r2scan+rvv10 (spin) | 500 | Xe4 | 72.610 | 8 | −93.58586 |  | 0.0000 |
| VASP | r2scan+rvv10 | 600 | Xe4 | 57.810 | 4 | −93.69033 | −0.002 | 0.0000 |
| VASP | r2scan+rvv10 | 600 | Xe4 | 57.743 | 8 | −93.69119 | −0.000 | 0.0000 |
| VASP | r2scan+rvv10 | 600 | Xe4 | 57.743 | 16 | −93.69341 | −0.006 | 0.0000 |
| VASP | r2scan+rvv10 (spin) | 500 | Rb1F1 | 22.331 | 10 | −24.49801 |  | 0.0000 |
| VASP | r2scan+rvv10 | 600 | Rb1F1 | 21.888 | 8 | −24.49713 | 0.018 | 0.0000 |
| VASP | r2scan+rvv10 | 600 | Rb1F1 | 21.888 | 22 | −24.49712 | 0.020 | 0.0000 |
| VASP | r2scan+rvv10 (spin) | 500 | Xe1Rb2F8 | 18.051 | 11 | −95.85408 |  | 0.2915 |
| VASP | r2scan+rvv10 | 600 | Xe1Rb2F8 | 15.986 | 6 | −95.96171 | −0.017 | 0.0373 |
| VASP | r2scan+rvv10 | 600 | Xe1Rb2F8 | 15.984 | 6 | −95.96247 | −0.006 | 0.0319 |
| VASP | r2scan+rvv10 | 600 | Xe1Rb2F8 | 15.984 | 26 | −95.96279 | −0.022 | 0.0328 |
| VASP | r2scan+rvv10 (spin) | 500 | Rb1O8 | 16.621 | 19 | −64.46491 |  | 1.2500 |
| VASP | r2scan+rvv10 (spin) | 600 | Rb1O8 | 14.393 | 19 | −65.33395 | −0.065 | 0.1717 |
| VASP | r2scan+rvv10 (spin) | 600 | Rb1O8 | 14.404 | 26 | −65.33755 | 0.003 | 0.0083 |
| VASP | r2scan+rvv10 | 500 | Rb1O8 | 14.404 | 42 | −63.37265 |  | 0.8379 |
| VASP | r2scan+rvv10 (spin) | 500 | Rb1O8 | 14.404 | 42 | −65.32356 |  | 0.0812 |
| VASP | r2scan+rvv10 (spin) | 500 | Rb1O8 | 14.404 | 42 | −65.19885 |  | 0.6217 |
| VASP | r2scan+rvv10 (spin) | 500 | Rb1O8 | 14.404 | 42 | −65.13969 |  | 0.7791 |
| VASP | r2scan+rvv10 (spin) | 500 | Rb1O8 | 14.404 | 42 | −65.32356 |  | 0.0814 |
| VASP | r2scan+rvv10 (spin) | 500 | Rb1O8 | 14.404 | 42 | −65.32356 |  | 0.0807 |
| VASP | r2scan+rvv10 (spin) | 500 | Rb2O16 | 14.404 | 22 | −130.65367 |  | 0.1110 |
| VASP | r2scan+rvv10 (spin) | 500 | Rb2O16 | 14.404 | 22 | −130.65625 |  | 0.0982 |
| VASP | r2scan+rvv10 (spin) | 500 | Rb1O8 | 14.404 | 42 | −65.32379 |  | 0.0815 |
| VASP | r2scan+rvv10 (spin) | 600 | Rb1O8 | 14.604 | 36 | −65.37523 | 0.044 | 0.0761 |
| VASP | r2scan+rvv10 (spin) | 600 | Rb1O8 | 14.594 | 31 | −65.37757 | 0.023 | 0.0160 |
| VASP | r2scan+rvv10 | 600 | Rb1O8 | 12.680 | 26 | −64.68555 | 0.010 | 0.0252 |
| VASP | r2scan+rvv10 | 600 | Rb1O8 | 12.643 | 38 | −64.67617 | −0.012 | 0.0139 |
| VASP | r2scan+rvv10 (spin) | 600 | Rb1O8 | 14.594 | 190 | −65.38075 | −0.060 | 0.0159 |
| VASP | r2scan+rvv10 (spin) | 600 | Rb1O8 | 14.404 | 92 | −65.33759 | −0.074 | 0.0086 |
| VASP | r2scan+rvv10 (spin) | 500 | Rb1O8 | 16.621 | 51 | −64.46474 |  | 1.2503 |
| VASP | r2scan+rvv10 (spin) | 500 | Rb1O8 | 16.621 | 51 | −64.33575 |  | 1.2932 |
| VASP | r2scan+rvv10 (spin) | 500 | Rb1O8 | 16.621 | 51 | −64.35107 |  | 1.5140 |
| VASP | r2scan+rvv10 (spin) | 500 | Rb1O8 | 16.621 | 51 | −64.33575 |  | 1.2927 |
| VASP | r2scan+rvv10 (spin) | 500 | Rb1O8 | 14.594 | 61 | −65.17217 |  | 0.2486 |
| VASP | r2scan+rvv10 (spin) | 500 | Rb1O8 | 14.594 | 61 | −65.37198 |  | 0.0685 |
| VASP | r2scan+rvv10 (spin) | 500 | Rb1O8 | 14.594 | 61 | −65.23435 |  | 0.5479 |
| VASP | r2scan+rvv10 (spin) | 500 | Rb1O8 | 14.594 | 61 | −65.23432 |  | 0.5435 |
| VASP | r2scan+rvv10 (spin) | 500 | Rb1O8 | 14.594 | 61 | −65.23429 |  | 0.5438 |
